# The study of a defect in HSE06 for F1-3: KTlV6Ag2Au2O18

Its self-consistent runs, the preliminary ones and those for corrections included. Energies and band edges depend on the cutoff and k-points, and different programs and functionals share no zero. A gap that is reported also takes in k-points off these meshes
| Program | Functional | Cutoff (eV) | Cell | Å³/atom | k-points | Energy (eV) | Band edges on its mesh (eV) | Pressure (GPa) | Largest force (eV/Å) |
| --- | --- | --- | --- | --- | --- | --- | --- | --- | --- |
| Our DFT code | r2scan+rvv10 | 500 | K2Tl2Ag4Au4V12O36 | 13.464 | 8 | −164522.89134 | 7.8629 9.4835 | −0.142 | 0.0741 |
| Our DFT code | r2scan+rvv10 | 500 | K2Tl2Ag4Au4V12O36 | 13.457 | 8 | −164522.89297 | 7.8683 9.4950 | 0.001 | 0.0038 |
| Our DFT code | r2scan+rvv10 | 500 | K2Tl2Ag4Au4V12O36 | 13.457 | 31 | −164522.89308 | 7.8684 9.5127 | 0.001 | 0.0037 |
| Our DFT code | r2scan (the frozen core as stored) | 500 | K2Tl2Ag4Au4V12O36 | 13.457 | 8 | −164569.80615 | 7.8856 9.5120 | 1.292 | 0.0645 |
| Our DFT code | r2scan (the frozen core as stored) | 500 | K2Tl2Ag4Au4V12O36 | 13.457 | 31 | −164569.80626 | 7.8857 9.5297 | 1.292 | 0.0645 |
| Our DFT code | r2scan (the frozen core as stored) | 500 | K2Tl2Ag4Au4V12O36 | 13.457 | 31 | −164569.80626 | 7.8857 9.5297 |  |  |
| Our DFT code | hse06 (the frozen core as stored) | 500 | K2Tl2Ag4Au4V12O36 | 13.457 | 6 | −164324.85731 | 7.4128 9.9858 |  |  |
| Our DFT code | r2scan (the frozen core as stored) | 500 | K2Tl2Ag4Au4V12O36 | 13.457 | 19 | −164569.80623 | 7.8857 9.5236 | 1.292 | 0.0645 |
| VASP | r2scan | 420 | K2Tl2Ag4Au4V12O36 | 13.457 | 19 | −906.51106 |  | 0.956 | 0.8942 |
| VASP | r2scan+rvv10 | 420 | K2Tl2Ag4Au4V12O36 | 13.457 | 19 | −892.42979 |  | −0.281 | 0.9484 |
| Our DFT code | r2scan | 500 | K2Tl2Ag4Au4V12O36 | 13.457 | 8 | −164569.79673 | 7.8872 9.5147 | 1.331 | 0.0576 |
| Our DFT code | r2scan | 500 | K2Tl2Ag4Au4V12O36 | 13.457 | 31 | −164569.79683 | 7.8872 9.5324 | 1.331 | 0.0576 |
| Our DFT code | r2scan | 500 | K2Tl2Ag4Au4V12O36 | 13.457 | 8 | −164569.79673 | 7.8872 9.5147 |  |  |
| Our DFT code | r2scan | 500 | K2Tl2Ag4Au4V12O36 | 13.457 | 19 | −164569.79681 | 7.8872 9.5263 |  |  |

Its other runs
| Program | Run | Functional | Cutoff or basis | Atoms | k-mesh | Charge | Energy (eV) | Levels round the gap (eV) |
| --- | --- | --- | --- | --- | --- | --- | --- | --- |
| VASP | supercell | pbesol | 300 eV | 120 | one point |  | −889.17713 | 2.444 2.477 3.872 3.905 |
| VASP | supercell | pbesol | 300 eV | 119 | one point | -1 | −882.54581 | 2.263 2.304 3.717 3.745 |
| VASP | supercell | pbesol | 300 eV | 119 | one point | -1 | −882.52189 | 2.275 2.317 3.730 3.752 |
| VASP | supercell | pbesol | 300 eV | 119 | one point | -1 | −882.06066 | 2.260 2.332 3.661 3.711 |
| VASP | supercell | pbesol | 300 eV | 119 | one point | -1 | −882.92080 | 2.067 2.299 3.722 3.748 |
| VASP | supercell | pbesol | 300 eV | 119 | one point | +1 | −888.15966 | 2.085 2.101 2.854 3.604 |
| VASP | supercell | pbesol | 300 eV | 119 | one point | +1 | −888.15744 | 2.085 2.103 2.847 3.603 |
| VASP | supercell | pbesol | 300 eV | 119 | one point | +1 | −885.84902 | 2.300 2.442 3.187 3.631 |
| VASP | supercell | pbesol | 300 eV | 119 | one point |  | −885.45928 | 2.094 2.532 3.667 3.704; 2.070 2.095 2.835 3.718 |
| VASP | supercell | pbesol | 300 eV | 119 | one point |  | −885.45955 | 2.092 2.533 3.672 3.713; 2.071 2.093 2.837 3.724 |
| VASP | supercell | pbesol | 300 eV | 119 | one point |  | −885.45768 | 2.095 2.525 3.667 3.702; 2.070 2.096 2.829 3.717 |
| VASP | supercell | r2scan+rvv10 | 420 eV | 120 | one point |  | −1785.08906 | 2.167 2.194 3.796 3.837 |
| VASP | supercell | r2scan+rvv10 | 420 eV | 119 | one point | -1 | −1732.36675 | 1.750 2.014 3.641 3.680 |
| VASP | supercell | r2scan+rvv10 | 420 eV | 119 | one point | +1 | −1737.07391 | 1.754 1.798 2.669 3.511 |
| VASP | supercell | r2scan+rvv10 | 420 eV | 119 | one point |  | −1734.68112 | 1.778 2.094 3.569 3.628; 1.742 1.782 2.731 3.656 |
| VASP | supercell distorted for a carrier | pbesol | 300 eV | 119 | one point | -1 | −882.50872 | 2.053 3.159 3.762 3.791 |
| VASP | supercell distorted for a carrier | pbesol | 300 eV | 119 | one point | -1 | −882.51014 | 2.053 3.155 3.762 3.791 |
| VASP | supercell distorted for a carrier | pbesol | 300 eV | 119 | one point | -1 | −882.51077 | 2.054 3.155 3.762 3.791 |
| VASP | supercell distorted for a carrier | pbesol | 300 eV | 119 | one point | -1 | −882.50204 | 2.053 3.165 3.762 3.791 |
| VASP | supercell distorted for a carrier | r2scan+rvv10 | 420 eV | 119 | one point | -1 | −1731.88498 | 1.742 2.969 3.686 3.710 |
| VASP | supercell | pbesol | 300 eV | 119 | one point | -1 | −882.91570 | 2.074 2.325 3.724 3.754 |
| VASP | supercell | pbesol | 300 eV | 120 | one point |  | −889.17582 | 2.447 2.481 3.870 3.904 |
| VASP | supercell | hse06 | 420 eV | 119 | one point | +1 | −1043.71394 | 1.238 1.408 2.985 3.864 |
| VASP | supercell | hse06 | 420 eV | 120 | one point |  | −1044.43253 | 1.707 1.736 4.191 4.228 |
| VASP | supercell | hse06 | 420 eV | 119 | one point |  | −1041.29580 | 1.365 1.559 3.930 3.981; 1.223 1.376 3.169 4.038 |
| VASP | supercell | hse06 | 420 eV | 119 | one point | -1 | −1039.04689 | 1.332 1.548 4.041 4.069 |
| VASP | supercell | hse06 | 420 eV | 119 | one point |  | −1041.32314 | 1.326 1.415 3.936 3.985; 1.231 1.381 3.017 4.026 |
